# Tests for magnetic moments: Na4Tl2Zn12Ag3Hg3Au36

The nominal charges in Na4Tl2Zn12Ag3Hg3Au36 are Na +1, Tl +1, Zn +2, Ag +1, Hg +1 and Au -1.

Our DFT code, spin-polarised r²SCAN, polymorph F2 (state F2-166), seeded moments: parallel (some lines and columns)
Crystal: 60 atoms, lattice volume = 1027.536 Å³
Starting moments: Σ|m| = 60 μB on 60 of 60 sites
SCF iter   1: F=-606814.541964 eV  dr2=2.21e2  M=5.099 μB ∫|m|=6.108 μB
SCF iter   2: F=-606911.879459 eV  dr2=8.40e1  M=3.722 μB ∫|m|=4.216 μB
SCF iter  10: F=-606969.833466 eV  dr2=1.72e-3  M=0.008 μB ∫|m|=0.094 μB
SCF iter  18: F=-606969.836048 eV  dr2=1.94e-8  M=-0.000 μB ∫|m|=0.000 μB
SCF converged after 18 iterations
Magnetization: -0.0000 μB (503.5000 up, 503.5000 down)
Absolute magnetization: 0.0002 μB (∫|ρ↑−ρ↓|, with the PAW one-centre terms)
E sigma→0 (E₀):  -606969.828238 eV

Our DFT code, spin-polarised r²SCAN, polymorph F2 (state F2-166), seeded moments: opposed 1 (some lines and columns)
Crystal: 60 atoms, lattice volume = 1027.536 Å³
Starting moments: Σ|m| = 60 μB on 60 of 60 sites
SCF iter   1: F=-606814.534067 eV  dr2=2.21e2  M=-0.093 μB ∫|m|=6.864 μB
SCF iter   2: F=-606911.630491 eV  dr2=8.43e1  M=0.054 μB ∫|m|=4.728 μB
SCF iter  10: F=-606969.835651 eV  dr2=8.98e-4  M=-0.002 μB ∫|m|=0.059 μB
SCF iter  18: F=-606969.836048 eV  dr2=8.60e-9  M=0.000 μB ∫|m|=0.000 μB
SCF converged after 18 iterations
Magnetization: 0.0000 μB (503.5000 up, 503.5000 down)
Absolute magnetization: 0.0002 μB (∫|ρ↑−ρ↓|, with the PAW one-centre terms)
E sigma→0 (E₀):  -606969.828238 eV

Our DFT code, spin-polarised r²SCAN, polymorph F2 (state F2-166), seeded moments: opposed 2 (some lines and columns)
Crystal: 60 atoms, lattice volume = 1027.536 Å³
Starting moments: Σ|m| = 60 μB on 60 of 60 sites
SCF iter   1: F=-606814.279601 eV  dr2=2.21e2  M=0.243 μB ∫|m|=6.791 μB
SCF iter   2: F=-606910.354152 eV  dr2=8.59e1  M=0.114 μB ∫|m|=4.670 μB
SCF iter  10: F=-606969.835615 eV  dr2=9.55e-4  M=0.002 μB ∫|m|=0.067 μB
SCF iter  18: F=-606969.836048 eV  dr2=8.30e-9  M=-0.000 μB ∫|m|=0.000 μB
SCF converged after 18 iterations
Magnetization: -0.0000 μB (503.5000 up, 503.5000 down)
Absolute magnetization: 0.0001 μB (∫|ρ↑−ρ↓|, with the PAW one-centre terms)
E sigma→0 (E₀):  -606969.828238 eV

Fixed total moments in r²SCAN, polymorph F2 (state F2-166)
M (μB a cell)  E (eV)         above M = 0 (meV a cell)
1.5            -606969.75728  70.96
3.0            -606969.56836  259.88
6.0            -606968.82657  1001.66
12.0           -606965.63329  4194.95
24.0           -606953.69978  16128.45

Our DFT code, spin-polarised r²SCAN, polymorph F3 (state F3-1), seeded moments: parallel (some lines and columns)
Crystal: 60 atoms, lattice volume = 1028.250 Å³
Starting moments: Σ|m| = 60 μB on 60 of 60 sites
SCF iter   1: F=-606753.671631 eV  dr2=2.89e2  M=5.251 μB ∫|m|=6.270 μB
SCF iter   2: F=-606888.186910 eV  dr2=1.11e2  M=3.641 μB ∫|m|=4.209 μB
SCF iter  10: F=-606969.936474 eV  dr2=2.22e-3  M=0.010 μB ∫|m|=0.098 μB
SCF iter  18: F=-606969.939196 eV  dr2=1.54e-8  M=-0.000 μB ∫|m|=0.000 μB
SCF converged after 18 iterations
Magnetization: -0.0001 μB (503.5000 up, 503.5000 down)
Absolute magnetization: 0.0002 μB (∫|ρ↑−ρ↓|, with the PAW one-centre terms)
E sigma→0 (E₀):  -606969.931272 eV

Our DFT code, spin-polarised r²SCAN, polymorph F3 (state F3-1), seeded moments: opposed 1 (some lines and columns)
Crystal: 60 atoms, lattice volume = 1028.250 Å³
Starting moments: Σ|m| = 60 μB on 60 of 60 sites
SCF iter   1: F=-606751.813043 eV  dr2=2.91e2  M=0.151 μB ∫|m|=7.093 μB
SCF iter   2: F=-606883.228290 eV  dr2=1.17e2  M=0.019 μB ∫|m|=4.798 μB
SCF iter  10: F=-606969.936616 eV  dr2=1.87e-3  M=-0.002 μB ∫|m|=0.062 μB
SCF iter  18: F=-606969.939196 eV  dr2=1.57e-8  M=0.000 μB ∫|m|=0.000 μB
SCF converged after 18 iterations
Magnetization: 0.0000 μB (503.5000 up, 503.5000 down)
Absolute magnetization: 0.0002 μB (∫|ρ↑−ρ↓|, with the PAW one-centre terms)
E sigma→0 (E₀):  -606969.931272 eV

Our DFT code, spin-polarised r²SCAN, polymorph F3 (state F3-1), seeded moments: opposed 2 (some lines and columns)
Crystal: 60 atoms, lattice volume = 1028.250 Å³
Starting moments: Σ|m| = 60 μB on 60 of 60 sites
SCF iter   1: F=-606752.005852 eV  dr2=2.91e2  M=0.308 μB ∫|m|=7.066 μB
SCF iter   2: F=-606882.785378 eV  dr2=1.18e2  M=0.036 μB ∫|m|=4.766 μB
SCF iter  10: F=-606969.936708 eV  dr2=1.92e-3  M=0.004 μB ∫|m|=0.053 μB
SCF iter  19: F=-606969.939196 eV  dr2=6.24e-9  M=-0.000 μB ∫|m|=0.000 μB
SCF converged after 19 iterations
Magnetization: -0.0000 μB (503.5000 up, 503.5000 down)
Absolute magnetization: 0.0001 μB (∫|ρ↑−ρ↓|, with the PAW one-centre terms)
E sigma→0 (E₀):  -606969.931272 eV

Fixed total moments in r²SCAN, polymorph F3 (state F3-1)
M (μB a cell)  E (eV)         above M = 0 (meV a cell)
1.5            -606969.85819  73.09
3.0            -606969.66824  263.03
6.0            -606968.87015  1061.12
12.0           -606965.69379  4237.48
24.0           -606953.72179  16209.48

Our DFT code, spin-polarised r²SCAN, polymorph S1779, seeded moments: parallel (some lines and columns)
Crystal: 60 atoms, lattice volume = 1021.769 Å³
Starting moments: Σ|m| = 60 μB on 60 of 60 sites
SCF iter   1: F=-606742.352767 eV  dr2=3.00e2  M=6.114 μB ∫|m|=6.804 μB
SCF iter   2: F=-606890.469308 eV  dr2=1.09e2  M=3.614 μB ∫|m|=4.170 μB
SCF iter  10: F=-606969.941224 eV  dr2=3.48e-3  M=0.013 μB ∫|m|=0.092 μB
SCF iter  19: F=-606969.944016 eV  dr2=1.16e-8  M=-0.000 μB ∫|m|=0.000 μB
SCF converged after 19 iterations
Magnetization: -0.0000 μB (503.5000 up, 503.5000 down)
Absolute magnetization: 0.0001 μB (∫|ρ↑−ρ↓|, with the PAW one-centre terms)
E sigma→0 (E₀):  -606969.934779 eV

Our DFT code, spin-polarised r²SCAN, polymorph S1779, seeded moments: opposed 1 (some lines and columns)
Crystal: 60 atoms, lattice volume = 1021.769 Å³
Starting moments: Σ|m| = 60 μB on 60 of 60 sites
SCF iter   1: F=-606744.655271 eV  dr2=2.97e2  M=-0.376 μB ∫|m|=7.140 μB
SCF iter   2: F=-606893.054499 eV  dr2=1.06e2  M=-0.227 μB ∫|m|=4.807 μB
SCF iter  10: F=-606969.940137 eV  dr2=4.42e-3  M=0.001 μB ∫|m|=0.090 μB
SCF iter  18: F=-606969.944016 eV  dr2=2.37e-8  M=0.000 μB ∫|m|=0.000 μB
SCF converged after 18 iterations
Magnetization: 0.0000 μB (503.5000 up, 503.5000 down)
Absolute magnetization: 0.0002 μB (∫|ρ↑−ρ↓|, with the PAW one-centre terms)
E sigma→0 (E₀):  -606969.934779 eV

Our DFT code, spin-polarised r²SCAN, polymorph S1779, seeded moments: opposed 2 (some lines and columns)
Crystal: 60 atoms, lattice volume = 1021.769 Å³
Starting moments: Σ|m| = 60 μB on 60 of 60 sites
SCF iter   1: F=-606743.724123 eV  dr2=2.98e2  M=0.552 μB ∫|m|=7.089 μB
SCF iter   2: F=-606893.803853 eV  dr2=1.05e2  M=0.194 μB ∫|m|=4.723 μB
SCF iter  10: F=-606969.942007 eV  dr2=2.14e-3  M=-0.003 μB ∫|m|=0.078 μB
SCF iter  18: F=-606969.944016 eV  dr2=2.56e-8  M=-0.000 μB ∫|m|=0.000 μB
SCF converged after 18 iterations
Magnetization: -0.0000 μB (503.5000 up, 503.5000 down)
Absolute magnetization: 0.0002 μB (∫|ρ↑−ρ↓|, with the PAW one-centre terms)
E sigma→0 (E₀):  -606969.934779 eV

Fixed total moments in r²SCAN, polymorph S1779
M (μB a cell)  E (eV)         above M = 0 (meV a cell)
1.5            -606969.87023  64.55
3.0            -606969.64949  285.29
6.0            -606968.76348  1171.29
12.0           -606965.61176  4323.02
24.0           -606953.55416  16380.62

Our DFT code, spin-polarised r²SCAN, polymorph S1862, seeded moments: parallel (some lines and columns)
Crystal: 60 atoms, lattice volume = 1024.213 Å³
Starting moments: Σ|m| = 60 μB on 60 of 60 sites
SCF iter   1: F=-606812.369035 eV  dr2=2.17e2  M=5.020 μB ∫|m|=5.878 μB
SCF iter   2: F=-606907.079365 eV  dr2=8.68e1  M=3.111 μB ∫|m|=3.700 μB
SCF iter  11: F=-606969.662547 eV  dr2=7.12e-4  M=0.003 μB ∫|m|=0.020 μB
SCF iter  21: F=-606969.663067 eV  dr2=1.55e-9  M=0.000 μB ∫|m|=0.000 μB
SCF converged after 21 iterations
Magnetization: 0.0000 μB (503.5000 up, 503.5000 down)
Absolute magnetization: 0.0000 μB (∫|ρ↑−ρ↓|, with the PAW one-centre terms)
E sigma→0 (E₀):  -606969.649426 eV

Our DFT code, spin-polarised r²SCAN, polymorph S1862, seeded moments: opposed 1 (some lines and columns)
Crystal: 60 atoms, lattice volume = 1024.213 Å³
Starting moments: Σ|m| = 60 μB on 60 of 60 sites
SCF iter   1: F=-606813.443115 eV  dr2=2.16e2  M=-0.173 μB ∫|m|=6.755 μB
SCF iter   2: F=-606913.858782 eV  dr2=7.87e1  M=-0.012 μB ∫|m|=4.699 μB
SCF iter  10: F=-606969.662568 eV  dr2=9.50e-4  M=0.003 μB ∫|m|=0.064 μB
SCF iter  18: F=-606969.663067 eV  dr2=2.00e-8  M=0.000 μB ∫|m|=0.000 μB
SCF converged after 18 iterations
Magnetization: 0.0000 μB (503.5000 up, 503.5000 down)
Absolute magnetization: 0.0001 μB (∫|ρ↑−ρ↓|, with the PAW one-centre terms)
E sigma→0 (E₀):  -606969.649426 eV

Our DFT code, spin-polarised r²SCAN, polymorph S1862, seeded moments: opposed 2 (some lines and columns)
Crystal: 60 atoms, lattice volume = 1024.213 Å³
Starting moments: Σ|m| = 60 μB on 60 of 60 sites
SCF iter   1: F=-606813.260550 eV  dr2=2.16e2  M=-0.304 μB ∫|m|=6.697 μB
SCF iter   2: F=-606914.733330 eV  dr2=7.77e1  M=-0.220 μB ∫|m|=4.663 μB
SCF iter  11: F=-606969.662851 eV  dr2=3.18e-4  M=0.000 μB ∫|m|=0.027 μB
SCF iter  20: F=-606969.663067 eV  dr2=1.61e-9  M=-0.000 μB ∫|m|=0.000 μB
SCF converged after 20 iterations
Magnetization: -0.0000 μB (503.5000 up, 503.5000 down)
Absolute magnetization: 0.0001 μB (∫|ρ↑−ρ↓|, with the PAW one-centre terms)
E sigma→0 (E₀):  -606969.649426 eV

Fixed total moments in r²SCAN, polymorph S1862
M (μB a cell)  E (eV)         above M = 0 (meV a cell)
1.5            -606969.60948  39.94
3.0            -606969.36108  288.35
6.0            -606968.53919  1110.24
12.0           -606965.55069  4098.73
24.0           -606953.51526  16134.16

Our DFT code, spin-polarised r²SCAN, polymorph S1866, seeded moments: parallel (some lines and columns)
Crystal: 60 atoms, lattice volume = 1024.074 Å³
Starting moments: Σ|m| = 60 μB on 60 of 60 sites
SCF iter   1: F=-606746.869259 eV  dr2=2.85e2  M=6.058 μB ∫|m|=6.825 μB
SCF iter   2: F=-606870.914044 eV  dr2=1.25e2  M=3.874 μB ∫|m|=4.461 μB
SCF iter  10: F=-606968.656204 eV  dr2=1.67e-3  M=-0.005 μB ∫|m|=0.074 μB
SCF iter  19: F=-606968.657540 eV  dr2=7.00e-9  M=-0.000 μB ∫|m|=0.000 μB
SCF converged after 19 iterations
Magnetization: -0.0000 μB (503.5000 up, 503.5000 down)
Absolute magnetization: 0.0001 μB (∫|ρ↑−ρ↓|, with the PAW one-centre terms)
E sigma→0 (E₀):  -606968.654049 eV

Our DFT code, spin-polarised r²SCAN, polymorph S1866, seeded moments: opposed 1 (some lines and columns)
Crystal: 60 atoms, lattice volume = 1024.074 Å³
Starting moments: Σ|m| = 60 μB on 60 of 60 sites
SCF iter   1: F=-606740.644695 eV  dr2=2.91e2  M=-1.088 μB ∫|m|=7.154 μB
SCF iter   2: F=-606884.846073 eV  dr2=1.09e2  M=-0.234 μB ∫|m|=4.831 μB
SCF iter  10: F=-606968.656315 eV  dr2=1.32e-3  M=0.002 μB ∫|m|=0.062 μB
SCF iter  19: F=-606968.657540 eV  dr2=8.04e-9  M=0.000 μB ∫|m|=0.000 μB
SCF converged after 19 iterations
Magnetization: 0.0000 μB (503.5000 up, 503.5000 down)
Absolute magnetization: 0.0001 μB (∫|ρ↑−ρ↓|, with the PAW one-centre terms)
E sigma→0 (E₀):  -606968.654049 eV

Our DFT code, spin-polarised r²SCAN, polymorph S1866, seeded moments: opposed 2 (some lines and columns)
Crystal: 60 atoms, lattice volume = 1024.074 Å³
Starting moments: Σ|m| = 60 μB on 60 of 60 sites
SCF iter   1: F=-606740.976645 eV  dr2=2.90e2  M=0.140 μB ∫|m|=6.965 μB
SCF iter   2: F=-606875.572785 eV  dr2=1.20e2  M=-0.180 μB ∫|m|=4.687 μB
SCF iter  10: F=-606968.656495 eV  dr2=1.27e-3  M=0.001 μB ∫|m|=0.040 μB
SCF iter  19: F=-606968.657540 eV  dr2=7.41e-9  M=0.000 μB ∫|m|=0.000 μB
SCF converged after 19 iterations
Magnetization: 0.0000 μB (503.5000 up, 503.5000 down)
Absolute magnetization: 0.0001 μB (∫|ρ↑−ρ↓|, with the PAW one-centre terms)
E sigma→0 (E₀):  -606968.654049 eV

Fixed total moments in r²SCAN, polymorph S1866
M (μB a cell)  E (eV)         above M = 0 (meV a cell)
1.5            -606968.56059  93.46
3.0            -606968.34212  311.93
6.0            -606967.54429  1109.76
12.0           -606964.70169  3952.36
24.0           -606953.20104  15453.01

Our DFT code, spin-polarised r²SCAN, polymorph S1889 (state S1879), seeded moments: parallel (some lines and columns)
Crystal: 60 atoms, lattice volume = 1024.181 Å³
Starting moments: Σ|m| = 60 μB on 60 of 60 sites
SCF iter   1: F=-606748.026745 eV  dr2=2.93e2  M=6.270 μB ∫|m|=6.953 μB
SCF iter   2: F=-606895.174768 eV  dr2=1.05e2  M=3.604 μB ∫|m|=4.094 μB
SCF iter  11: F=-606969.678400 eV  dr2=9.47e-4  M=-0.000 μB ∫|m|=0.020 μB
SCF iter  20: F=-606969.679649 eV  dr2=1.91e-9  M=-0.000 μB ∫|m|=0.000 μB
SCF converged after 20 iterations
Magnetization: -0.0000 μB (503.5000 up, 503.5000 down)
Absolute magnetization: 0.0001 μB (∫|ρ↑−ρ↓|, with the PAW one-centre terms)
E sigma→0 (E₀):  -606969.668535 eV

Our DFT code, spin-polarised r²SCAN, polymorph S1889 (state S1879), seeded moments: opposed 1 (some lines and columns)
Crystal: 60 atoms, lattice volume = 1024.181 Å³
Starting moments: Σ|m| = 60 μB on 60 of 60 sites
SCF iter   1: F=-606752.403635 eV  dr2=2.89e2  M=-0.788 μB ∫|m|=7.415 μB
SCF iter   2: F=-606898.153405 eV  dr2=1.01e2  M=-0.059 μB ∫|m|=4.781 μB
SCF iter  10: F=-606969.678171 eV  dr2=1.55e-3  M=-0.000 μB ∫|m|=0.079 μB
SCF iter  19: F=-606969.679649 eV  dr2=9.26e-9  M=-0.000 μB ∫|m|=0.000 μB
SCF converged after 19 iterations
Magnetization: -0.0000 μB (503.5000 up, 503.5000 down)
Absolute magnetization: 0.0001 μB (∫|ρ↑−ρ↓|, with the PAW one-centre terms)
E sigma→0 (E₀):  -606969.668535 eV

Our DFT code, spin-polarised r²SCAN, polymorph S1889 (state S1879), seeded moments: opposed 2 (some lines and columns)
Crystal: 60 atoms, lattice volume = 1024.181 Å³
Starting moments: Σ|m| = 60 μB on 60 of 60 sites
SCF iter   1: F=-606752.045670 eV  dr2=2.89e2  M=1.112 μB ∫|m|=7.324 μB
SCF iter   2: F=-606897.519369 eV  dr2=1.02e2  M=0.126 μB ∫|m|=4.685 μB
SCF iter  10: F=-606969.677889 eV  dr2=1.97e-3  M=-0.004 μB ∫|m|=0.079 μB
SCF iter  19: F=-606969.679649 eV  dr2=1.63e-8  M=-0.000 μB ∫|m|=0.000 μB
SCF converged after 19 iterations
Magnetization: -0.0000 μB (503.5000 up, 503.5000 down)
Absolute magnetization: 0.0001 μB (∫|ρ↑−ρ↓|, with the PAW one-centre terms)
E sigma→0 (E₀):  -606969.668535 eV

Fixed total moments in r²SCAN, polymorph S1889 (state S1879)
M (μB a cell)  E (eV)         above M = 0 (meV a cell)
1.5            -606969.60939  59.14
3.0            -606969.40469  263.84
6.0            -606968.5322   1136.33
12.0           -606964.9896   4678.93
24.0           -606951.91014  17758.40

Our DFT code, spin-polarised r²SCAN, polymorph S1931, seeded moments: parallel (some lines and columns)
Crystal: 60 atoms, lattice volume = 1025.976 Å³
Starting moments: Σ|m| = 60 μB on 60 of 60 sites
SCF iter   1: F=-606785.049798 eV  dr2=2.54e2  M=5.674 μB ∫|m|=6.382 μB
SCF iter   2: F=-606899.618356 eV  dr2=9.88e1  M=4.277 μB ∫|m|=4.561 μB
SCF iter   9: F=-606969.705177 eV  dr2=4.44e-3  M=0.064 μB ∫|m|=0.094 μB
SCF iter  17: F=-606969.708458 eV  dr2=2.33e-7  M=0.000 μB ∫|m|=0.000 μB
SCF converged after 17 iterations
Magnetization: 0.0001 μB (503.5001 up, 503.4999 down)
Absolute magnetization: 0.0005 μB (∫|ρ↑−ρ↓|, with the PAW one-centre terms)
E sigma→0 (E₀):  -606969.694000 eV

Our DFT code, spin-polarised r²SCAN, polymorph S1931, seeded moments: opposed 1 (some lines and columns)
Crystal: 60 atoms, lattice volume = 1025.976 Å³
Starting moments: Σ|m| = 60 μB on 60 of 60 sites
SCF iter   1: F=-606784.068239 eV  dr2=2.55e2  M=-0.168 μB ∫|m|=6.973 μB
SCF iter   2: F=-606897.456069 eV  dr2=1.02e2  M=-0.179 μB ∫|m|=4.804 μB
SCF iter  10: F=-606969.704526 eV  dr2=4.86e-3  M=0.003 μB ∫|m|=0.036 μB
SCF iter  19: F=-606969.708459 eV  dr2=1.07e-8  M=0.000 μB ∫|m|=0.000 μB
SCF converged after 19 iterations
Magnetization: 0.0000 μB (503.5000 up, 503.5000 down)
Absolute magnetization: 0.0001 μB (∫|ρ↑−ρ↓|, with the PAW one-centre terms)
E sigma→0 (E₀):  -606969.694000 eV

Our DFT code, spin-polarised r²SCAN, polymorph S1931, seeded moments: opposed 2 (some lines and columns)
Crystal: 60 atoms, lattice volume = 1025.976 Å³
Starting moments: Σ|m| = 60 μB on 60 of 60 sites
SCF iter   1: F=-606783.985027 eV  dr2=2.55e2  M=0.042 μB ∫|m|=6.881 μB
SCF iter   2: F=-606897.336058 eV  dr2=1.02e2  M=-0.127 μB ∫|m|=4.730 μB
SCF iter  10: F=-606969.704138 eV  dr2=5.72e-3  M=-0.010 μB ∫|m|=0.056 μB
SCF iter  19: F=-606969.708459 eV  dr2=1.40e-8  M=-0.000 μB ∫|m|=0.000 μB
SCF converged after 19 iterations
Magnetization: -0.0000 μB (503.5000 up, 503.5000 down)
Absolute magnetization: 0.0001 μB (∫|ρ↑−ρ↓|, with the PAW one-centre terms)
E sigma→0 (E₀):  -606969.694000 eV

Fixed total moments in r²SCAN, polymorph S1931
M (μB a cell)  E (eV)         above M = 0 (meV a cell)
1.5            -606969.65123  42.77
3.0            -606969.47839  215.62
6.0            -606968.73434  959.66
12.0           -606965.37375  4320.25
24.0           -606952.78541  16908.59
